# Carrier masses: Ho2Re3H18, polymorph S32

The nominal charges in Ho2Re3H18 are Ho +3, Re +4 and H -1.

Band edges (VASP, r²SCAN without spin–orbit coupling; interpolated by BoltzTraP2)
| State | Share that it stands for at 300 K | k-points | Valence top (eV) | Conduction bottom (eV) | Gap (eV) | Fit's miss at held-out points (meV) |
| --- | --- | --- | --- | --- | --- | --- |
| S32 | 1.00 | 422 | 4.827 | 4.886 | 0.058 | 0.3 |

Effective masses at 300 K and a net doping of 10¹⁷ per cm³, in mₑ (BoltzTraP2; the conductivity mass is the harmonic mean of three perpendicular axes; k and [u v w], a lattice direction within 8°, refer to the cell that was run, which may be oblique and unlike the conventional one, and directions in round brackets are Cartesian in its frame; ± is the largest change with a tenth of the k-points left out)
| State | Carriers | Edge's character in the run that relaxed the cell | Edge at k | Valleys there, with spin | Band's width (eV) | Conductivity mass | Lightest | Heaviest | Density-of-states mass |
| --- | --- | --- | --- | --- | --- | --- | --- | --- | --- |
| S32 | holes | Re d 75% | (0, 0.5, 0) | 2 | 0.70 | 0.909 ± 0.002 | 0.77 along (0.77, −0.53, −0.35) | 1.3 along (−0.08, −0.62, 0.78) | 0.86 |
| S32 | electrons | Re d 79%, Ho d 10% | (0.5, 0, 0) | 2 | 1.08 | 1.02 ± 0.01 | 0.35 along [1 0 0] | over 30 along (0.00, −0.03, 1.00) | 4.9 |

The undoped crystal, with the gap for atoms at rest as these bands have it
| State | T (K) | Gap (eV) | N_c (per cm³) | N_v (per cm³) | Carriers of each kind (per cm³) |
| --- | --- | --- | --- | --- | --- |
| S32 | 300 | 0.06 | 2.7×10²⁰ | 2.0×10¹⁹ | 2.4×10¹⁹ |
| S32 | 600 | 0.06 | 4.4×10²⁰ | 7.4×10¹⁹ | 1.0×10²⁰ |
| S32 | 900 | 0.06 | 5.6×10²⁰ | 1.9×10²⁰ | 2.2×10²⁰ |

The doped crystal at 300 K with one time between collisions (none for a conductivity mass over 3, and no Hall factor across an axis with such a mass)
| State | Carriers | Hall factor at 10¹⁷, for a field along the lightest, middle and heaviest axes |
| --- | --- | --- |
| S32 | holes | 1.01, 1.01, 1.00 |

No mobility from the Boltzmann equation
For holes and electrons: It would need the static permittivity and the elastic constants of this cell from DFT.

Wall time and hardware
VASP, r²SCAN, the density and the bands at 422 k-points, with their fit; 46 atoms; 1676 s on 60 CPUs (Intel Xeon)
BoltzTraP2, four fits of the bands with their transport sums; 46 atoms; 61 s on 4 CPUs (AMD EPYC)
BoltzTraP2, one fit with the sums for the Hall factor; 46 atoms; 17 s on 16 CPUs (Intel Xeon @ 2.80GHz)
